# A search for the full decomposition for S1: Ca2Sn5I2O6

Its self-consistent runs, the preliminary ones and those for corrections included. Energies and band edges depend on the cutoff and k-points, and different programs and functionals share no zero
| Program | Functional | Cutoff (eV) | Cell | Å³/atom | k-points | Energy (eV) | Pressure (GPa) | Largest force (eV/Å) |
| --- | --- | --- | --- | --- | --- | --- | --- | --- |
| VASP | r2scan+rvv10 (spin) | 500 | Sn3I6 | 40.501 | 7 | −223.63138 |  | 0.0539 |
| VASP | r2scan+rvv10 | 600 | Sn3I6 | 38.610 | 6 | −223.70672 | 0.012 | 0.0155 |
| VASP | r2scan+rvv10 | 600 | Sn3I6 | 38.610 | 20 | −223.69230 | 0.028 | 0.0307 |
| VASP | r2scan+rvv10 (spin) | 500 | Ca4Sn4O12 | 12.385 | 10 | −264.65195 |  | 0.0302 |
| VASP | r2scan+rvv10 | 600 | Ca4Sn4O12 | 12.273 | 8 | −264.67476 | −0.002 | 0.0057 |
| VASP | r2scan+rvv10 | 600 | Ca4Sn4O12 | 12.273 | 24 | −264.67769 | 0.000 | 0.0031 |
| VASP | r2scan+rvv10 (spin) | 500 | Sn5I10 | 43.650 | 4 | −372.75196 |  | 0.0657 |
| VASP | r2scan+rvv10 | 600 | Sn5I10 | 40.912 | 4 | −372.88672 | −0.012 | 0.0028 |
| VASP | r2scan+rvv10 | 600 | Sn5I10 | 40.912 | 8 | −372.89996 | 0.003 | 0.0092 |
| VASP | r2scan+rvv10 (spin) | 500 | Ca1I2 | 42.651 | 9 | −65.89501 |  | 0.0090 |
| VASP | r2scan+rvv10 | 600 | Ca1I2 | 40.435 | 7 | −65.91816 | −0.007 | 0.0001 |
| VASP | r2scan+rvv10 | 600 | Ca1I2 | 40.435 | 31 | −65.91958 | −0.019 | 0.0025 |
| VASP | r2scan+rvv10 (spin) | 500 | Ca1Sn2 | 31.557 | 13 | −61.89696 |  | 0.0881 |
| VASP | r2scan+rvv10 | 600 | Ca1Sn2 | 31.102 | 16 | −61.99077 | −0.017 | 0.0008 |
| VASP | r2scan+rvv10 | 600 | Ca1Sn2 | 31.102 | 32 | −61.98927 | −0.097 | 0.0417 |
| VASP | r2scan+rvv10 | 600 | Ca1Sn2 | 31.102 | 144 | −61.99939 | −0.104 | 0.0376 |
